# A molecule's splitting by DFT for Re: CoRe6Au

Its self-consistent runs, the preliminary ones and those for corrections included. Energies and band edges depend on the cutoff and k-points, and different programs and functionals share no zero. A gap that is reported also takes in k-points off these meshes
| Program | Functional | Cutoff (eV) | Cell | Å³/atom | k-points | Energy (eV) | Band edges on its mesh (eV) | Pressure (GPa) | Largest force (eV/Å) |
| --- | --- | --- | --- | --- | --- | --- | --- | --- | --- |
| Our DFT code | r2scan | 500 | Re2 | 14.602 | 30 | −21761.62905 |  | 2.464 | 0.0000 |
| Our DFT code | r2scan | 500 | Re2 | 14.696 | 222 | −21761.62543 |  | −0.003 | 0.0000 |
| Our DFT code | r2scan | 500 | Re2 | 14.698 | 488 | −21761.62672 |  | 0.003 | 0.0000 |
| Our DFT code | r2scan | 500 | Re8 | 34.585 | 40 | −87041.69606 |  | −2.899 | 0.0199 |
| Our DFT code | r2scan | 500 | N2 | 975.000 | 1 | −769.62402 | −10.6330 −1.5166 | 0.000 | 0.0027 |
| Our DFT code | r2scan | 500 | Re16N2 | 30.742 | 13 | −174853.19846 |  | −1.106 | 0.8194 |
| Our DFT code | r2scan | 500 | Re16 | 34.585 | 9 | −174083.44185 |  | −2.883 | 0.0576 |
| Our DFT code | r2scan | 500 | Re16N2 | 30.742 | 13 | −174853.30324 |  | −3.151 | 1.0078 |
| Our DFT code | r2scan | 500 | Re16N2 | 30.742 | 13 | −174853.16910 |  | −1.494 | 0.6365 |
| Our DFT code | r2scan | 500 | Re16N2 | 30.742 | 13 | −174852.84129 |  | −1.606 | 0.7662 |
| Our DFT code | r2scan | 500 | Re16N2 | 30.742 | 13 | −174852.81643 |  | −1.272 | 0.7203 |
| Our DFT code | r2scan | 500 | Re16N2 | 30.742 | 13 | −174853.27560 |  | −1.150 | 0.2918 |
| Our DFT code | r2scan | 500 | Re16N2 | 30.742 | 13 | −174853.27856 |  | −1.344 | 0.1588 |
| Our DFT code | r2scan | 500 | Re16N2 | 30.742 | 13 | −174853.27820 |  | −1.315 | 0.1124 |
| Our DFT code | r2scan | 500 | Re16N2 | 30.742 | 13 | −174853.54384 |  | −1.598 | 2.5406 |
| Our DFT code | r2scan | 500 | Re16N2 | 30.742 | 13 | −174853.27560 |  | −2.909 | 0.6064 |
| Our DFT code | r2scan | 500 | Re16N2 | 30.742 | 13 | −174853.24805 |  | −2.515 | 0.3001 |
| Our DFT code | r2scan | 500 | Re16N2 | 30.742 | 13 | −174853.15021 |  | −2.504 | 0.8215 |
| Our DFT code | r2scan | 500 | Re16N2 | 30.742 | 13 | −174853.23771 |  | −2.549 | 0.4156 |
| Our DFT code | r2scan | 500 | Re16N2 | 30.742 | 13 | −174853.23824 |  | −2.313 | 0.7435 |
| Our DFT code | r2scan | 500 | Re16N2 | 30.742 | 13 | −174853.25545 |  | −2.330 | 0.3299 |
| Our DFT code | r2scan | 500 | Re16N2 | 30.742 | 13 | −174853.25513 |  | −2.234 | 0.1903 |
| Our DFT code | r2scan | 500 | Re16N2 | 30.742 | 13 | −174853.25800 |  | −2.318 | 0.1937 |
| Our DFT code | r2scan | 500 | Re16N2 | 30.742 | 13 | −174853.25844 |  | −2.273 | 0.2010 |
| Our DFT code | r2scan | 500 | Re16N2 | 30.742 | 13 | −174853.25857 |  | −2.717 | 0.2714 |
| Our DFT code | r2scan | 500 | Re16N2 | 30.742 | 13 | −174853.22218 |  | −1.354 | 0.3233 |
| Our DFT code | r2scan | 500 | Re16N2 | 30.742 | 13 | −174853.23631 |  | −1.410 | 0.1133 |
| Our DFT code | r2scan | 500 | Re16N2 | 30.742 | 13 | −174853.23704 |  | −1.376 | 0.1124 |
| Our DFT code | r2scan | 500 | Re16N2 | 30.742 | 13 | −174853.39961 |  | −1.139 | 1.9544 |
| Our DFT code | r2scan | 500 | Re16N2 | 30.742 | 13 | −174853.08140 |  | −2.999 | 1.0052 |
| Our DFT code | r2scan | 500 | Re16N2 | 30.742 | 13 | −174853.10444 |  | −3.014 | 0.1133 |
| Our DFT code | r2scan | 500 | Re16N2 | 30.742 | 13 | −174853.16448 |  | −3.339 | 0.2114 |
| Our DFT code | r2scan | 500 | Re16N2 | 30.742 | 13 | −174853.40667 |  | −3.795 | 0.5536 |
| Our DFT code | r2scan | 500 | Re16N2 | 30.742 | 13 | −174853.86269 |  | −3.047 | 0.2211 |
| Our DFT code | r2scan | 500 | Re16N2 | 30.742 | 13 | −174853.58264 |  | −1.930 | 1.9654 |
| Our DFT code | r2scan | 500 | Re16N2 | 30.742 | 13 | −174853.05143 |  | −2.606 | 0.2936 |
| Our DFT code | r2scan | 500 | Re16N2 | 30.742 | 13 | −174853.30394 |  | −2.952 | 0.4349 |
| Our DFT code | r2scan | 500 | Re16N2 | 30.742 | 13 | −174853.84120 |  | −3.416 | 0.6968 |
| Our DFT code | r2scan | 500 | Re16N2 | 30.742 | 13 | −174853.97149 |  | −2.703 | 0.7176 |
| Our DFT code | r2scan | 500 | Re16N2 | 30.742 | 13 | −174853.67595 |  | −1.687 | 0.9223 |
| Our DFT code | r2scan | 500 | Re16N2 | 30.742 | 13 | −174853.38979 |  | −2.809 | 1.0492 |
| Our DFT code | r2scan | 500 | Re16N2 | 30.742 | 13 | −174853.45668 |  | −1.738 | 1.0264 |
| Our DFT code | r2scan | 500 | Re16N2 | 30.742 | 13 | −174853.59829 |  | −1.883 | 0.9087 |
| Our DFT code | r2scan | 500 | Re16N2 | 30.742 | 9 | −174854.00143 |  | −2.825 | 0.7148 |
| Our DFT code | r2scan | 500 | Re16N2 | 30.742 | 9 | −174853.84873 |  | −2.774 | 0.2278 |
| Our DFT code | r2scan | 500 | Re16N2 | 30.742 | 13 | −174853.86202 |  | −2.834 | 0.2215 |
| Our DFT code | r2scan | 500 | Re16N2 | 30.742 | 13 | −174853.45220 |  | −1.578 | 0.4836 |
| Our DFT code | r2scan | 500 | Re16N2 | 30.742 | 9 | −174853.59845 |  | −1.883 | 0.9092 |
| Our DFT code | r2scan | 500 | Re16N2 | 30.742 | 9 | −174854.05706 |  | −2.441 | 0.0749 |
| Our DFT code | r2scan | 500 | Re16N2 | 30.742 | 9 | −174855.13511 |  | −1.400 | 0.1174 |
| Our DFT code | r2scan | 500 | Re16N2 | 30.742 | 34 | −174853.24747 |  | −1.294 | 0.1523 |
| Our DFT code | r2scan | 500 | Re16 | 34.585 | 21 | −174083.41784 |  | −2.900 | 0.0392 |
| Our DFT code | r2scan | 500 | Re16N2 | 30.742 | 21 | −174854.04568 |  | −2.429 | 0.1076 |
| Our DFT code | r2scan | 500 | Re16N2 | 30.742 | 21 | −174855.11396 |  | −1.394 | 0.1373 |
